# A search for the first decomposition for F1-1: BaSr2Br3Cl3

Its self-consistent runs, the preliminary ones and those for corrections included. Energies and band edges depend on the cutoff and k-points, and different programs and functionals share no zero
| Program | Functional | Cutoff (eV) | Cell | Å³/atom | k-points | Energy (eV) | Pressure (GPa) | Largest force (eV/Å) |
| --- | --- | --- | --- | --- | --- | --- | --- | --- |
| VASP | r2scan+rvv10 (spin) | 500 | Ba4Br4Cl4 | 31.582 | 8 | −218.46160 |  | 0.0282 |
| VASP | r2scan+rvv10 | 600 | Ba4Br4Cl4 | 30.867 | 6 | −218.49382 | −0.008 | 0.0022 |
| VASP | r2scan+rvv10 | 600 | Ba4Br4Cl4 | 30.867 | 18 | −218.49966 | 0.036 | 0.0037 |
| VASP | r2scan+rvv10 (spin) | 500 | Sr4Br4Cl4 | 27.627 | 8 | −185.86484 |  | 0.0258 |
| VASP | r2scan+rvv10 | 600 | Sr4Br4Cl4 | 27.081 | 6 | −185.88781 | 0.002 | 0.0050 |
| VASP | r2scan+rvv10 | 600 | Sr4Br4Cl4 | 27.081 | 18 | −185.89023 | 0.044 | 0.0051 |
| VASP | r2scan+rvv10 (spin) | 500 | Ba2Sr1Cl6 | 27.934 | 9 | −135.51785 |  | 0.0288 |
| VASP | r2scan+rvv10 | 600 | Ba2Sr1Cl6 | 27.324 | 6 | −135.54601 | −0.016 | 0.0031 |
| VASP | r2scan+rvv10 | 600 | Ba2Sr1Cl6 | 27.324 | 16 | −135.54749 | 0.063 | 0.0020 |
| VASP | r2scan+rvv10 (spin) | 500 | Ba1Sr17 | 57.086 | 4 | −359.86639 |  | 0.0352 |
| VASP | r2scan+rvv10 (spin) | 600 | Ba1Sr17 | 56.785 | 4 | −359.87741 | −0.001 | 0.0122 |
| VASP | r2scan+rvv10 | 500 | Ba1Sr17 | 56.785 | 12 | −359.53790 |  | 0.0451 |
| VASP | r2scan+rvv10 (spin) | 500 | Ba1Sr17 | 56.785 | 12 | −359.84963 |  | 0.0345 |
| VASP | r2scan+rvv10 (spin) | 600 | Ba1Sr17 | 56.785 | 18 | −359.84934 | −0.030 | 0.0360 |
| VASP | r2scan+rvv10 (spin) | 500 | Sr10Cl20 | 27.607 | 5 | −397.52460 |  | 0.0449 |
| VASP | r2scan+rvv10 | 600 | Sr10Cl20 | 26.909 | 3 | −397.60435 | 0.050 | 0.0081 |
| VASP | r2scan+rvv10 | 600 | Sr10Cl20 | 26.909 | 8 | −397.60820 | 0.094 | 0.0077 |
